# Carrier masses: Ca3Sc2P4O16, polymorph S9

The nominal charges in Ca3Sc2P4O16 are Ca +2, Sc +3, P +5 and O -2.

Band edges (VASP, r²SCAN without spin–orbit coupling; interpolated by BoltzTraP2)
| State | Share that it stands for at 300 K | k-points | Valence top (eV) | Conduction bottom (eV) | Gap (eV) | Fit's miss at held-out points (meV) |
| --- | --- | --- | --- | --- | --- | --- |
| S9 | 1.00 | 100 | 2.954 | 8.133 | 5.179 | 0.6 |

Effective masses at 300 K and a net doping of 10¹⁷ per cm³, in mₑ (BoltzTraP2; the conductivity mass is the harmonic mean of three perpendicular axes; k and [u v w], a lattice direction within 8°, refer to the cell that was run, which may be oblique and unlike the conventional one, and directions in round brackets are Cartesian in its frame; ± is the largest change with a tenth of the k-points left out)
| State | Carriers | Edge's character in the run that relaxed the cell | Edge at k | Valleys there, with spin | Band's width (eV) | Conductivity mass | Lightest | Heaviest | Density-of-states mass |
| --- | --- | --- | --- | --- | --- | --- | --- | --- | --- |
| S9 | holes | O p 98% | (0.5, 0, 0) | 2 | 0.11 | 16.8 ± 0.1 | 7.4 along (0.97, 0.24, 0.00) | over 30 along [0 0 1] | 10 |
| S9 | electrons | Sc d 83% | (0.5, 0.5, 0.5) | 2 | 0.09 | 21.9 ± 0.1 | 11 along [0 1 0] | over 30 along [0 0 1] | 8.7 |

The undoped crystal, with the gap for atoms at rest widened by 3.58 eV, as the dielectric-dependent hybrid of r²SCAN widens it
| State | T (K) | Gap (eV) | N_c (per cm³) | N_v (per cm³) | Carriers of each kind (per cm³) |
| --- | --- | --- | --- | --- | --- |
| S9 | 300 | 8.75 | 6.5×10²⁰ | 8.0×10²⁰ | 2.1×10⁻⁵³ |
| S9 | 600 | 8.75 | 2.0×10²¹ | 1.7×10²¹ | 3.2×10⁻¹⁶ |
| S9 | 900 | 8.75 | 3.5×10²¹ | 2.9×10²¹ | 9.8×10⁻⁴ |

No mobility from the Boltzmann equation
For holes: The holes' conductivity mass is over 3 electron masses, so they would go only about an atomic spacing between collisions, and band transport doesn't describe them.
For electrons: The electrons' conductivity mass is over 3 electron masses, so they would go only about an atomic spacing between collisions, and band transport doesn't describe them.

Wall time and hardware
VASP, r²SCAN, the density and the bands at 100 k-points, with their fit; 50 atoms; 3825 s on 16 CPUs (AMD EPYC)
BoltzTraP2, four fits of the bands with their transport sums; 50 atoms; 28 s on 4 CPUs (AMD EPYC)
BoltzTraP2, one fit with the sums for the Hall factor; 50 atoms; 19 s on 16 CPUs (AMD EPYC)
